# Phonons of F1-2 in DFT: Sr6Ti3Ge2RuO18

Calculated with VASP (r²SCAN+rVV10) and phonopy.

## The displacements

| Run | Atom | Displacement (Å) | Energy above the undisplaced cell (meV) | Restoring force over displacement (eV/Å²) | Electronic steps |
| --- | --- | --- | --- | --- | --- |
| 1 | O 1 | 0.0100 −0.0173 −0.0000 | 3.21 | 16.632 | 26 |
| 2 | O 1 | 0.0100 0.0173 −0.0000 | 1.99 | 9.359 | 27 |
| 3 | O 1 | −0.0067 0.0000 0.0188 | 1.89 | 9.572 | 28 |
| 4 | O 2 | 0.0100 −0.0173 −0.0000 | 1.90 | 9.604 | 27 |
| 5 | O 2 | 0.0100 0.0173 −0.0000 | 1.96 | 9.272 | 26 |
| 6 | O 2 | −0.0067 0.0000 0.0188 | 3.42 | 16.869 | 26 |
| 7 | O 3 | 0.0100 −0.0173 −0.0000 | 1.65 | 9.166 | 29 |
| 8 | O 3 | 0.0100 0.0173 −0.0000 | 4.04 | 18.448 | 30 |
| 9 | O 3 | −0.0067 0.0000 0.0188 | 2.06 | 9.457 | 28 |
| 10 | O 4 | 0.0100 −0.0173 −0.0000 | 3.86 | 19.855 | 30 |
| 11 | O 4 | 0.0100 0.0173 −0.0000 | 1.93 | 9.570 | 30 |
| 12 | O 4 | −0.0067 0.0000 0.0188 | 1.90 | 9.692 | 31 |
| 13 | O 5 | 0.0100 −0.0173 −0.0000 | 2.05 | 9.984 | 26 |
| 14 | O 5 | 0.0100 0.0173 −0.0000 | 1.81 | 9.419 | 31 |
| 15 | O 5 | −0.0067 0.0000 0.0188 | 3.97 | 19.212 | 32 |
| 16 | O 6 | 0.0100 −0.0173 −0.0000 | 2.03 | 9.322 | 27 |
| 17 | O 6 | 0.0100 0.0173 −0.0000 | 3.32 | 18.806 | 30 |
| 18 | O 6 | −0.0067 0.0000 0.0188 | 1.70 | 9.340 | 29 |
| 19 | O 7 | 0.0100 −0.0173 −0.0000 | 3.31 | 16.649 | 30 |
| 20 | O 7 | 0.0100 0.0173 −0.0000 | 1.88 | 9.452 | 30 |
| 21 | O 7 | −0.0067 0.0000 0.0188 | 1.81 | 9.336 | 26 |
| 22 | O 8 | 0.0100 −0.0173 −0.0000 | 1.93 | 9.293 | 26 |
| 23 | O 8 | 0.0100 0.0173 −0.0000 | 1.83 | 9.414 | 28 |
| 24 | O 8 | −0.0067 0.0000 0.0188 | 3.12 | 16.119 | 28 |
| 25 | O 9 | 0.0100 −0.0173 −0.0000 | 1.87 | 9.808 | 27 |
| 26 | O 9 | 0.0100 0.0173 −0.0000 | 4.28 | 20.696 | 29 |
| 27 | O 9 | −0.0067 0.0000 0.0188 | 2.05 | 9.989 | 29 |
| 28 | O 10 | 0.0100 −0.0173 −0.0000 | 3.45 | 16.700 | 29 |
| 29 | O 10 | 0.0100 0.0173 −0.0000 | 1.78 | 9.126 | 31 |
| 30 | O 10 | −0.0067 0.0000 0.0188 | 1.89 | 9.477 | 28 |
| 31 | O 11 | 0.0100 −0.0173 −0.0000 | 2.00 | 9.498 | 27 |
| 32 | O 11 | 0.0100 0.0173 −0.0000 | 1.91 | 9.417 | 28 |
| 33 | O 11 | −0.0067 0.0000 0.0188 | 3.29 | 17.106 | 26 |
| 34 | O 12 | 0.0100 −0.0173 −0.0000 | 1.92 | 9.306 | 25 |
| 35 | O 12 | 0.0100 0.0173 −0.0000 | 3.42 | 16.971 | 29 |
| 36 | O 12 | −0.0067 0.0000 0.0188 | 1.89 | 9.268 | 28 |
| 37 | O 16 | 0.0100 −0.0173 −0.0000 | 3.38 | 16.861 | 29 |
| 38 | O 16 | 0.0100 0.0173 −0.0000 | 1.87 | 9.440 | 31 |
| 39 | O 16 | −0.0067 0.0000 0.0188 | 1.98 | 9.614 | 32 |
| 40 | O 17 | 0.0100 −0.0173 −0.0000 | 1.70 | 9.003 | 30 |
| 41 | O 17 | 0.0100 0.0173 −0.0000 | 1.92 | 9.459 | 29 |
| 42 | O 17 | −0.0067 0.0000 0.0188 | 3.35 | 16.843 | 30 |
| 43 | O 18 | 0.0100 −0.0173 −0.0000 | 1.97 | 9.540 | 28 |
| 44 | O 18 | 0.0100 0.0173 −0.0000 | 3.46 | 17.947 | 31 |
| 45 | O 18 | −0.0067 0.0000 0.0188 | 1.80 | 9.384 | 29 |
| 46 | O 19 | 0.0100 −0.0173 −0.0000 | 3.55 | 17.588 | 33 |
| 47 | O 19 | 0.0100 0.0173 −0.0000 | 1.91 | 9.653 | 28 |
| 48 | O 19 | −0.0067 0.0000 0.0188 | 1.97 | 9.601 | 29 |
| 49 | O 20 | 0.0100 −0.0173 −0.0000 | 1.93 | 9.637 | 27 |
| 50 | O 20 | 0.0100 0.0173 −0.0000 | 1.81 | 9.478 | 29 |
| 51 | O 20 | −0.0067 0.0000 0.0188 | 4.06 | 19.759 | 26 |
| 52 | O 21 | 0.0100 −0.0173 −0.0000 | 1.87 | 9.345 | 29 |
| 53 | O 21 | 0.0100 0.0173 −0.0000 | 3.41 | 16.797 | 32 |
| 54 | O 21 | −0.0067 0.0000 0.0188 | 1.87 | 9.206 | 30 |
| 55 | Ti 37 | 0.0100 −0.0173 −0.0000 | 4.18 | 19.899 | 29 |
| 56 | Ti 37 | 0.0100 0.0173 −0.0000 | 3.73 | 20.482 | 32 |
| 57 | Ti 37 | −0.0067 0.0000 0.0188 | 4.10 | 21.028 | 30 |
| 58 | Ti 38 | 0.0100 −0.0173 −0.0000 | 3.85 | 19.920 | 26 |
| 59 | Ti 38 | 0.0100 0.0173 −0.0000 | 4.36 | 20.264 | 27 |
| 60 | Ti 38 | −0.0067 0.0000 0.0188 | 4.00 | 19.412 | 5 |
| 61 | Ti 40 | 0.0100 −0.0173 −0.0000 | 4.49 | 21.868 | 30 |
| 62 | Ti 40 | 0.0100 0.0173 −0.0000 | 3.90 | 19.488 | 26 |
| 63 | Ti 40 | −0.0067 0.0000 0.0188 | 3.94 | 20.151 | 29 |
| 64 | Ge 43 | 0.0100 −0.0173 −0.0000 | 4.62 | 23.541 | 29 |
| 65 | Ge 43 | 0.0100 0.0173 −0.0000 | 4.58 | 23.486 | 33 |
| 66 | Ge 43 | −0.0067 0.0000 0.0188 | 4.87 | 24.891 | 30 |
| 67 | Ge 44 | 0.0100 −0.0173 −0.0000 | 4.89 | 24.695 | 25 |
| 68 | Ge 44 | 0.0100 0.0173 −0.0000 | 4.94 | 24.621 | 29 |
| 69 | Ge 44 | −0.0067 0.0000 0.0188 | 4.82 | 24.350 | 30 |
| 70 | Sr 47 | 0.0100 −0.0173 −0.0000 | 1.37 | 6.352 | 27 |
| 71 | Sr 47 | 0.0100 0.0173 −0.0000 | 1.27 | 6.603 | 28 |
| 72 | Sr 47 | −0.0067 0.0000 0.0188 | 1.35 | 6.643 | 31 |
| 73 | Sr 48 | 0.0100 −0.0173 −0.0000 | 1.31 | 6.268 | 27 |
| 74 | Sr 48 | 0.0100 0.0173 −0.0000 | 1.31 | 6.483 | 30 |
| 75 | Sr 48 | −0.0067 0.0000 0.0188 | 1.38 | 6.626 | 28 |
| 76 | Sr 49 | 0.0100 −0.0173 −0.0000 | 1.34 | 6.642 | 28 |
| 77 | Sr 49 | 0.0100 0.0173 −0.0000 | 1.33 | 6.935 | 33 |
| 78 | Sr 49 | −0.0067 0.0000 0.0188 | 1.37 | 6.839 | 27 |
| 79 | Sr 50 | 0.0100 −0.0173 −0.0000 | 1.38 | 6.728 | 28 |
| 80 | Sr 50 | 0.0100 0.0173 −0.0000 | 1.25 | 6.696 | 30 |
| 81 | Sr 50 | −0.0067 0.0000 0.0188 | 1.37 | 6.789 | 30 |
| 82 | Sr 52 | 0.0100 −0.0173 −0.0000 | 1.35 | 6.754 | 31 |
| 83 | Sr 52 | 0.0100 0.0173 −0.0000 | 1.37 | 6.804 | 31 |
| 84 | Sr 52 | −0.0067 0.0000 0.0188 | 1.32 | 6.791 | 30 |
| 85 | Sr 53 | 0.0100 −0.0173 −0.0000 | 1.31 | 6.762 | 30 |
| 86 | Sr 53 | 0.0100 0.0173 −0.0000 | 1.39 | 6.617 | 34 |
| 87 | Sr 53 | −0.0067 0.0000 0.0188 | 1.36 | 6.792 | 27 |
| 88 | Ru 59 | 0.0100 −0.0173 −0.0000 | 7.33 | 35.753 | 31 |
| 89 | Ru 59 | 0.0100 0.0173 −0.0000 | 7.21 | 36.097 | 26 |
| 90 | Ru 59 | −0.0067 0.0000 0.0188 | 7.14 | 35.937 | 29 |
| 91 | O 1 | −0.0100 0.0173 0.0000 | 3.54 | 16.989 | 28 |
| 92 | O 1 | −0.0100 −0.0173 0.0000 | 1.76 | 9.261 | 26 |
| 93 | O 1 | 0.0067 0.0000 −0.0188 | 1.95 | 9.613 | 28 |
| 94 | O 2 | −0.0100 0.0173 0.0000 | 1.96 | 9.579 | 31 |
| 95 | O 2 | −0.0100 −0.0173 0.0000 | 1.75 | 9.190 | 30 |
| 96 | O 2 | 0.0067 0.0000 −0.0188 | 3.42 | 17.152 | 27 |
| 97 | O 3 | −0.0100 0.0173 0.0000 | 2.05 | 9.178 | 31 |
| 98 | O 3 | −0.0100 −0.0173 0.0000 | 3.45 | 18.908 | 30 |
| 99 | O 3 | 0.0067 0.0000 −0.0188 | 1.73 | 9.409 | 28 |
| 100 | O 4 | −0.0100 0.0173 0.0000 | 4.11 | 19.850 | 27 |
| 101 | O 4 | −0.0100 −0.0173 0.0000 | 1.92 | 9.518 | 31 |
| 102 | O 4 | 0.0067 0.0000 −0.0188 | 2.00 | 9.700 | 29 |
| 103 | O 5 | −0.0100 0.0173 0.0000 | 1.95 | 9.930 | 30 |
| 104 | O 5 | −0.0100 −0.0173 0.0000 | 1.98 | 9.282 | 30 |
| 105 | O 5 | 0.0067 0.0000 −0.0188 | 3.75 | 19.255 | 28 |
| 106 | O 6 | −0.0100 0.0173 0.0000 | 1.72 | 9.300 | 32 |
| 107 | O 6 | −0.0100 −0.0173 0.0000 | 4.14 | 18.385 | 30 |
| 108 | O 6 | 0.0067 0.0000 −0.0188 | 2.07 | 9.395 | 31 |
| 109 | O 7 | −0.0100 0.0173 0.0000 | 3.43 | 16.930 | 27 |
| 110 | O 7 | −0.0100 −0.0173 0.0000 | 1.93 | 9.394 | 31 |
| 111 | O 7 | 0.0067 0.0000 −0.0188 | 1.98 | 9.401 | 54 |
| 112 | O 8 | −0.0100 0.0173 0.0000 | 1.81 | 9.283 | 31 |
| 113 | O 8 | −0.0100 −0.0173 0.0000 | 1.93 | 9.345 | 29 |
| 114 | O 8 | 0.0067 0.0000 −0.0188 | 3.40 | 16.384 | 39 |
| 115 | O 9 | −0.0100 0.0173 0.0000 | 2.08 | 9.874 | 29 |
| 116 | O 9 | −0.0100 −0.0173 0.0000 | 3.98 | 20.474 | 28 |
| 117 | O 9 | 0.0067 0.0000 −0.0188 | 1.95 | 9.909 | 26 |
| 118 | O 10 | −0.0100 0.0173 0.0000 | 3.20 | 16.421 | 28 |
| 119 | O 10 | −0.0100 −0.0173 0.0000 | 1.91 | 9.216 | 26 |
| 120 | O 10 | 0.0067 0.0000 −0.0188 | 1.91 | 9.430 | 25 |
| 121 | O 11 | −0.0100 0.0173 0.0000 | 1.85 | 9.626 | 28 |
| 122 | O 11 | −0.0100 −0.0173 0.0000 | 1.88 | 9.435 | 28 |
| 123 | O 11 | 0.0067 0.0000 −0.0188 | 3.47 | 16.670 | 27 |
| 124 | O 12 | −0.0100 0.0173 0.0000 | 1.87 | 9.343 | 31 |
| 125 | O 12 | −0.0100 −0.0173 0.0000 | 3.33 | 16.745 | 28 |
| 126 | O 12 | 0.0067 0.0000 −0.0188 | 1.84 | 9.276 | 28 |
| 127 | O 16 | −0.0100 0.0173 0.0000 | 3.32 | 16.471 | 26 |
| 128 | O 16 | −0.0100 −0.0173 0.0000 | 1.94 | 9.493 | 26 |
| 129 | O 16 | 0.0067 0.0000 −0.0188 | 1.88 | 9.570 | 27 |
| 130 | O 17 | −0.0100 0.0173 0.0000 | 1.92 | 8.973 | 28 |
| 131 | O 17 | −0.0100 −0.0173 0.0000 | 1.89 | 9.495 | 28 |
| 132 | O 17 | 0.0067 0.0000 −0.0188 | 3.36 | 16.560 | 32 |
| 133 | O 18 | −0.0100 0.0173 0.0000 | 1.88 | 9.624 | 26 |
| 134 | O 18 | −0.0100 −0.0173 0.0000 | 3.70 | 17.742 | 28 |
| 135 | O 18 | 0.0067 0.0000 −0.0188 | 1.99 | 9.416 | 31 |
| 136 | O 19 | −0.0100 0.0173 0.0000 | 3.57 | 17.865 | 31 |
| 137 | O 19 | −0.0100 −0.0173 0.0000 | 1.96 | 9.677 | 27 |
| 138 | O 19 | 0.0067 0.0000 −0.0188 | 1.91 | 9.653 | 28 |
| 139 | O 20 | −0.0100 0.0173 0.0000 | 1.99 | 9.779 | 31 |
| 140 | O 20 | −0.0100 −0.0173 0.0000 | 2.00 | 9.499 | 31 |
| 141 | O 20 | 0.0067 0.0000 −0.0188 | 3.88 | 19.766 | 30 |
| 142 | O 21 | −0.0100 0.0173 0.0000 | 1.89 | 9.344 | 30 |
| 143 | O 21 | −0.0100 −0.0173 0.0000 | 3.41 | 17.091 | 31 |
| 144 | O 21 | 0.0067 0.0000 −0.0188 | 1.84 | 9.188 | 28 |
| 145 | Ti 37 | −0.0100 0.0173 0.0000 | 3.81 | 19.954 | 28 |
| 146 | Ti 37 | −0.0100 −0.0173 0.0000 | 4.47 | 20.345 | 28 |
| 147 | Ti 37 | 0.0067 0.0000 −0.0188 | 4.24 | 20.592 | 29 |
| 148 | Ti 38 | −0.0100 0.0173 0.0000 | 4.13 | 19.867 | 30 |
| 149 | Ti 38 | −0.0100 −0.0173 0.0000 | 3.88 | 20.794 | 28 |
| 150 | Ti 38 | 0.0067 0.0000 −0.0188 | 3.80 | 19.470 | 29 |
| 151 | Ti 40 | −0.0100 0.0173 0.0000 | 4.21 | 21.570 | 27 |
| 152 | Ti 40 | −0.0100 −0.0173 0.0000 | 3.92 | 19.499 | 28 |
| 153 | Ti 40 | 0.0067 0.0000 −0.0188 | 4.19 | 20.436 | 29 |
| 154 | Ge 43 | −0.0100 0.0173 0.0000 | 4.62 | 22.873 | 28 |
| 155 | Ge 43 | −0.0100 −0.0173 0.0000 | 4.63 | 22.769 | 28 |
| 156 | Ge 43 | 0.0067 0.0000 −0.0188 | 4.69 | 23.552 | 31 |
| 157 | Ge 44 | −0.0100 0.0173 0.0000 | 4.87 | 24.139 | 25 |
| 158 | Ge 44 | −0.0100 −0.0173 0.0000 | 4.67 | 23.292 | 29 |
| 159 | Ge 44 | 0.0067 0.0000 −0.0188 | 4.61 | 22.893 | 33 |
| 160 | Sr 47 | −0.0100 0.0173 0.0000 | 1.21 | 6.389 | 30 |
| 161 | Sr 47 | −0.0100 −0.0173 0.0000 | 1.37 | 6.524 | 27 |
| 162 | Sr 47 | 0.0067 0.0000 −0.0188 | 1.33 | 6.582 | 25 |
| 163 | Sr 48 | −0.0100 0.0173 0.0000 | 1.22 | 6.232 | 28 |
| 164 | Sr 48 | −0.0100 −0.0173 0.0000 | 1.33 | 6.566 | 32 |
| 165 | Sr 48 | 0.0067 0.0000 −0.0188 | 1.30 | 6.649 | 27 |
| 166 | Sr 49 | −0.0100 0.0173 0.0000 | 1.36 | 6.708 | 31 |
| 167 | Sr 49 | −0.0100 −0.0173 0.0000 | 1.47 | 6.842 | 31 |
| 168 | Sr 49 | 0.0067 0.0000 −0.0188 | 1.40 | 6.864 | 24 |
| 169 | Sr 50 | −0.0100 0.0173 0.0000 | 1.33 | 6.703 | 27 |
| 170 | Sr 50 | −0.0100 −0.0173 0.0000 | 1.45 | 6.682 | 29 |
| 171 | Sr 50 | 0.0067 0.0000 −0.0188 | 1.37 | 6.773 | 27 |
| 172 | Sr 52 | −0.0100 0.0173 0.0000 | 1.37 | 6.685 | 30 |
| 173 | Sr 52 | −0.0100 −0.0173 0.0000 | 1.41 | 6.903 | 27 |
| 174 | Sr 52 | 0.0067 0.0000 −0.0188 | 1.44 | 6.784 | 31 |
| 175 | Sr 53 | −0.0100 0.0173 0.0000 | 1.42 | 6.712 | 31 |
| 176 | Sr 53 | −0.0100 −0.0173 0.0000 | 1.29 | 6.681 | 28 |
| 177 | Sr 53 | 0.0067 0.0000 −0.0188 | 1.39 | 6.792 | 31 |
| 178 | Ru 59 | −0.0100 0.0173 0.0000 | 7.02 | 35.795 | 27 |
| 179 | Ru 59 | −0.0100 −0.0173 0.0000 | 7.24 | 35.970 | 28 |
| 180 | Ru 59 | 0.0067 0.0000 −0.0188 | 7.27 | 35.921 | 30 |

## The run that the report quotes

```
DAV:  24    -0.814037930290E+03   -0.22499E-04   -0.17962E-04 17624   0.509E-02    0.272E-01
DAV:  25    -0.814037936893E+03   -0.66025E-05   -0.25049E-05 15296   0.237E-02    0.149E-01
DAV:  26    -0.814037950662E+03   -0.13769E-04   -0.60860E-06  8768   0.180E-02    0.323E-02
DAV:  27    -0.814037962078E+03   -0.11417E-04   -0.46116E-05 14888   0.206E-02    0.116E-01
DAV:  28    -0.814037957961E+03    0.41176E-05   -0.27570E-06  6768   0.180E-02    0.101E-01
DAV:  29    -0.814037943643E+03    0.14318E-04   -0.52213E-06  8120   0.195E-02    0.145E-02
DAV:  30    -0.814037942919E+03    0.72330E-06   -0.29545E-06  6664   0.125E-02
   1 F= -.81403794E+03 E0= -.81403794E+03  d E =-.108958E-13  mag=     4.0000
```

```
  FREE ENERGIE OF THE ION-ELECTRON SYSTEM (eV)
  ---------------------------------------------------
  free  energy   TOTEN  =      -814.03794292 eV

  energy  without entropy=     -814.03794292  energy(sigma->0) =     -814.03794292
 POSITION                                       TOTAL-FORCE (eV/Angst)
 -----------------------------------------------------------------------------------
      4.71822      2.74887      7.76962        -0.002678      0.006006     -0.008259
      2.37445     -6.82498      7.75925         0.008827     -0.001705     -0.013324
      4.72811      0.00044      7.77253        -0.014345     -0.062797     -0.101471
      3.11807      0.03326      5.53553         0.017215      0.028396     -0.078864
      5.55393     -1.36425      5.53027         0.089850      0.007498     -0.112719
      3.15813     -2.72497      5.55035         0.012975     -0.019608     -0.063139
      1.55274     -2.70397      3.32601         0.008434      0.002880      0.013468
      3.96334     -4.08946      3.30848         0.001885      0.008992      0.012777
      6.31476      2.75487      3.35385         0.006138      0.006238      0.006625
      3.15470     -5.47211      5.58511        -0.001297      0.011565     -0.002964
      0.73018      1.38428      5.58976        -0.005826     -0.000176      0.001969
     -1.57998      0.02997      5.55818        -0.014299     -0.005708     -0.004806
      6.31473     -0.00044      3.30867        -0.005373      0.001402      0.007137
      3.96108      6.82498      3.29540        -0.010028      0.002651      0.007136
      6.30484     -2.74887      3.30576        -0.005520      0.010275      0.016417
      4.73453     -2.76861      1.12023         0.000084     -0.005654      0.011112
      2.34181      4.08740      1.13370        -0.000616     -0.003674      0.009860
      4.76623     -5.44457      1.10947         0.010399      0.017173      0.016896
      1.52861      2.76727      3.32312         0.000947      0.001094      0.001271
      3.89035      1.38205      3.32920        -0.004179     -0.002391      0.006496
      1.52031     -0.01156      3.31035         0.001984     -0.005206      0.005761
      0.00665     -0.02997      1.09432         0.005880     -0.005475      0.010080
      2.31680     -1.38428      1.12590        -0.018738     -0.002254      0.017530
      4.74132      5.47211      1.12126         0.004286     -0.000583      0.011677
      4.72814     -2.75487      7.81771         0.004625      0.046149     -0.093648
      2.37672      4.08946      7.77234         0.004731     -0.003355     -0.003279
     -0.03389      2.70397      7.78987        -0.000732     -0.009527     -0.003672
      4.74476      2.72497      1.08649         0.014790     -0.016726      0.013746
      7.14055      1.36425      1.06642         0.003318      0.001062     -0.002799
      4.70469     -0.03326      1.07167         0.000049      0.009015      0.017955
     -0.06631      0.01156      7.77421        -0.010332      0.008653     -0.009534
      2.30372     -1.38205      7.79306         0.101546      0.003082     -0.116353
     -0.05801     -2.76727      7.78698        -0.013127     -0.011941     -0.010238
      3.17961      5.44457      5.57333        -0.002650     -0.005842      0.005265
      0.75519     -4.08740      5.59756         0.009310      0.007484     -0.000881
      3.14791      2.76861      5.58409         0.000511     -0.005088     -0.004477
      3.96390     -6.80380      0.00337        -0.017026     -0.016842     -0.013555
      2.34496     -4.11234      4.43238        -0.037513     -0.059332     -0.044959
      2.37728      6.80380      4.46723         0.073063     -0.007713     -0.047802
      2.33932      1.37800      4.43388        -0.020836      0.037583     -0.028214
      0.75834      4.11234      8.89624        -0.018677      0.029680     -0.021890
      0.75270     -1.37800      8.89774         0.046879     -0.002168     -0.035627
     -0.81323      1.36909      6.67781         0.007038      0.002028      0.026278
      5.52141     -4.09060      2.21813        -0.000412     -0.005448     -0.020505
      0.77339     -1.36909      2.21395         0.000983      0.000932     -0.017527
      3.93479      4.09060      6.68199         0.002717      0.002301      0.023499
      5.51672      1.38469      5.56905         0.006399      0.028717      0.006151
      3.92166     -1.37901      3.30977        -0.005109      0.006081     -0.058744
      2.36342     -4.08191      1.09147         0.002672      0.000128     -0.005120
      3.95356     -6.83195      3.33945         0.001756      0.002780     -0.006980
      7.10334     -1.38469      1.10519        -0.005109      0.001126     -0.048395
      2.34152     -4.10557      7.79649         0.006499      0.020312      0.013382
      2.34817      1.36024      1.09165         0.000641     -0.003547     -0.004910
      2.36694      6.83195      7.80330        -0.000901     -0.002133      0.020654
      0.77680      4.08191      5.55533         0.015265     -0.029397      0.009418
      2.33504      1.37901      7.77362         0.007523     -0.023341      0.008485
      0.76155     -1.36024      5.55551        -0.008320      0.003861      0.018839
      3.92815      4.10557      3.33263         0.001804     -0.001464     -0.003348
      3.93720     -1.35401      6.65053        -0.246854      0.007324      0.676955
      5.51712      1.35401      2.20552        -0.010526     -0.003374     -0.008836
 -----------------------------------------------------------------------------------
    total drift:                                0.051677     -0.000190      0.065168
```

## Frequencies at the wave vectors that the supercell holds, in THz
